# Thermal conductivity of the lattice: NaZn6Cu6Ag5I24, polymorph S908

The DFT runs are in VASP (r²SCAN+rVV10).

The nominal charges in NaZn6Cu6Ag5I24 are Na +1, Zn +2, Cu +1, Ag +1 and I -1.

Thermal conductivity of the lattice of polymorph S908, from three-phonon and isotope scattering in the learned potential (phono3py, relaxation times, with the terms between branches)
| T (K) | Mean over directions (W/(m K)) | Share from coherence between branches |
| --- | --- | --- |
| 100 | 0.888 | 9% |
| 200 | 0.499 | 23% |
| 300 | 0.383 | 34% |
| 600 | 0.273 | 54% |
| 900 | 0.239 | 65% |

At 300 K, in W/(m K)
| Mean | Error bar | Along a | Along b | Along c | Mean with 30 nm grains |
| --- | --- | --- | --- | --- | --- |
| 0.38 | ±0.13 | 0.451 | 0.381 | 0.333 | 0.292 |

Sources of the error bar of S908, added in quadrature
| Source | Arithmetic | Change (W/(m K)) |
| --- | --- | --- |
| Mesh, carried on to an endless one | (0.383 − 0.364)/(∛(90/60) − 1) | 0.131 |
| Range of the constants | 0.339 − 0.364 | −0.025 |
| The potential against DFT, in the particle part | 0.252 × (1.04²/1.03^3.5 − 1) | −0.006 |
| The potential against DFT, in the coherence | 0.131 × (1/√1.03 − 1) | −0.002 |

Diffusivity κ/C and effusivity √(κC) of S908, from the mean conductivity and the harmonic heat capacity
| T (K) | κ (W/(m K)) | C (MJ/(m³ K)) | Diffusivity (mm²/s) | Effusivity (W √s/(m² K)) |
| --- | --- | --- | --- | --- |
| 100 | 0.888 | 1.06 | 0.840 | 970 |
| 300 | 0.383 | 1.24 | 0.308 | 690 |
| 600 | 0.273 | 1.26 | 0.216 | 590 |

The modes of S908 at 300 K, with medians weighted by the heat carried as particles
| Median frequency (THz) | Speed (km/s) | Lifetime (ps) | Mean free path (nm) |
| --- | --- | --- | --- |
| 0.5 | 1.13 | 16 | 17 |

Anharmonicity of S908
| T (K) | Width ÷ frequency, capped at 100%, mean by heat capacity | Heat capacity in overdamped modes | Anharmonic share of the rms force |
| --- | --- | --- | --- |
| 100 | 1.1% | 0.0% | 25% |
| 300 | 3.5% | 0.0% | 39% |
| 600 | 6.9% | 0.0% | 52% |

The potential's forces over r²SCAN+rVV10's, in a shaken cell of S908
| Part | Ratio | Rms miss |
| --- | --- | --- |
| Harmonic | 1.03 | 5% |
| Anharmonic | 1.04 | 5% |

Limits and warnings
The bar is the mean's alone, and covers the mesh and the range of the third-order constants, and the potential's difference from DFT. It doesn't cover the harmonic supercell's size, four-phonon scattering, the shift of frequencies with temperature or defects, which may matter more.
In S908 52% of the rms force at 600 K isn't harmonic, so its values at that temperature and above are rough.
For Cu in S908 54% of the rms force isn't harmonic at 300 K, so that element's motion is rough from there.
No separate long-range electric term is added to the phonons, so the splitting of longitudinal from transverse optical modes is missing at Γ and rough near it.
The values are for a perfect crystal, and assume that the phase survives at each temperature.

Wall time and hardware
The test of anharmonicity, the third-order constants and phono3py's three runs, in the learned potential, for S908 (42 atoms in the cell): 887 s on one H100 and 20 CPU cores, both shared with up to five other calculations.
Three self-consistent points with forces in r²SCAN+rVV10 (VASP, without symmetry), for S908 (42 atoms in the cell): 22 min on 60 CPU cores.


